# A pull to the peak of the stress for S6: PtPb3Cl10

Its self-consistent runs. A gap that is reported also takes in k-points off these meshes
| Program | Functional | Cutoff (eV) | Cell | Å³/atom | k-points | Energy (eV) | Band edges on its mesh (eV) | Pressure (GPa) | Largest force (eV/Å) |
| --- | --- | --- | --- | --- | --- | --- | --- | --- | --- |
| Our DFT code | r2scan+rvv10 | 500 | Pb6Pt2Cl20 | 26.717 | 9 | −118261.74660 | 3.5765 5.5979 | −0.144 | 0.0013 |
| Our DFT code | r2scan+rvv10 | 500 | Pb6Pt2Cl20 | 27.014 | 9 | −118261.73384 | 3.4369 5.4903 | −0.426 | 0.0023 |
| Our DFT code | r2scan+rvv10 | 500 | Pb6Pt2Cl20 | 26.954 | 9 | −118261.73727 | 3.4553 5.5084 | −0.367 | 0.0023 |
| Our DFT code | r2scan+rvv10 | 500 | Pb6Pt2Cl20 | 26.716 | 9 | −118261.74213 | 3.5840 5.5945 | −0.130 | 0.0011 |
| Our DFT code | r2scan+rvv10 | 500 | Pb6Pt2Cl20 | 26.674 | 9 | −118261.74680 | 3.5985 5.6136 | −0.098 | 0.0010 |
| Our DFT code | r2scan+rvv10 | 500 | Pb6Pt2Cl20 | 26.678 | 9 | −118261.74680 | 3.5965 5.6120 | −0.102 | 0.0008 |
| Our DFT code | r2scan+rvv10 | 500 | Pb6Pt2Cl20 | 26.890 | 9 | −118261.65350 | 3.4931 5.5264 | −0.287 | 0.0009 |
| Our DFT code | r2scan+rvv10 | 500 | Pb6Pt2Cl20 | 26.953 | 9 | −118261.65412 | 3.4637 5.5021 | −0.343 | 0.0010 |
| Our DFT code | r2scan+rvv10 | 500 | Pb6Pt2Cl20 | 26.936 | 9 | −118261.65415 | 3.4716 5.5082 | −0.328 | 0.0013 |
| Our DFT code | r2scan+rvv10 | 500 | Pb6Pt2Cl20 | 27.240 | 9 | −118261.45249 | 3.3471 5.3780 | −0.253 | 0.0010 |
| Our DFT code | r2scan+rvv10 | 500 | Pb6Pt2Cl20 | 27.450 | 9 | −118261.48118 | 3.2502 5.2813 | −0.316 | 0.0011 |
| Our DFT code | r2scan+rvv10 | 500 | Pb6Pt2Cl20 | 27.498 | 9 | −118261.48711 | 3.2343 5.2522 | −0.266 | 0.0026 |
| Our DFT code | r2scan+rvv10 | 500 | Pb6Pt2Cl20 | 27.485 | 9 | −118261.48713 | 3.2392 5.2581 | −0.263 | 0.0011 |
| Our DFT code | r2scan+rvv10 | 500 | Pb6Pt2Cl20 | 26.811 | 9 | −118261.71207 | 3.5313 5.5578 | −0.239 | 0.0016 |
| Our DFT code | r2scan+rvv10 | 500 | Pb6Pt2Cl20 | 26.794 | 9 | −118261.71210 | 3.5397 5.5645 | −0.223 | 0.0016 |
| Our DFT code | r2scan+rvv10 | 500 | Pb6Pt2Cl20 | 26.801 | 9 | −118261.71211 | 3.5364 5.5622 | −0.228 | 0.0018 |
| Our DFT code | r2scan+rvv10 | 500 | Pb6Pt2Cl20 | 27.094 | 9 | −118261.55638 | 3.4050 5.4428 | −0.332 | 0.0015 |
| Our DFT code | r2scan+rvv10 | 500 | Pb6Pt2Cl20 | 27.175 | 9 | −118261.56065 | 3.3668 5.4057 | −0.360 | 0.0011 |
| Our DFT code | r2scan+rvv10 | 500 | Pb6Pt2Cl20 | 27.195 | 9 | −118261.56210 | 3.3579 5.3916 | −0.331 | 0.0014 |
| Our DFT code | r2scan+rvv10 | 500 | Pb6Pt2Cl20 | 27.187 | 9 | −118261.56210 | 3.3611 5.3942 | −0.324 | 0.0006 |
| Our DFT code | r2scan+rvv10 | 500 | Pb6Pt2Cl20 | 26.869 | 9 | −118261.68556 | 3.5029 5.5350 | −0.288 | 0.0009 |
| Our DFT code | r2scan+rvv10 | 500 | Pb6Pt2Cl20 | 26.862 | 9 | −118261.68556 | 3.5067 5.5378 | −0.281 | 0.0008 |
| Our DFT code | r2scan+rvv10 | 500 | Pb6Pt2Cl20 | 27.063 | 9 | −118261.60748 | 3.4142 5.4532 | −0.356 | 0.0020 |
| Our DFT code | r2scan+rvv10 | 500 | Pb6Pt2Cl20 | 27.045 | 9 | −118261.60763 | 3.4230 5.4605 | −0.345 | 0.0013 |
